# Charges and bonding: YbTi6CoSbAuF36, polymorph F2

The nominal charges in YbTi6CoSbAuF36 are Yb +3, Ti +4, Co +3, Sb +3, Au +3 and F -1.

Charges and bonding of YbTi6CoSbAuF36 in polymorph F2
Structure: F2-1 (P1), 46 atoms, standing for 100% of the weight at 300 K
That share includes any other orderings that were assigned to it
Spins: collinear, with opposed sublattices, the lowest order found in this cell; U − J: Co 3.7 eV, Yb 5 eV, as calculated in VASP for this composition (for Co chosen within the range tried to match half of HSE06's gap; for Yb chosen within the range tried to match HSE06's moment)
Method: Bader basins of the density in r²SCAN+U with rVV10, by critic2

Bader charges (e) and basin volumes (Å³), as each element's mean (± is the change with lighter settings and to HSE06, and at least 0.01)
Yb: +2.42 ± 0.03, nominal charge +3, volume 11.9
Ti: +2.52 ± 0.08, nominal charge +4, volume 6.7, sites from +2.51 to +2.53
Co: +1.63 ± 0.01, nominal charge +3, volume 8.8
Sb: +3.35 ± 0.02, nominal charge +3, volume 8.5
Au: +1.33 ± 0.04, nominal charge +3, volume 20.5
F: -0.66 ± 0.02, nominal charge -1, volume 15.8, sites from -0.75 to -0.54
Nominal charges are assumed with the formula, for every polymorph alike, and need not be this structure's oxidation states

Hirshfeld charges (e), as each element's mean
Yb +0.87, Ti +0.68, Co +0.43, Sb +0.86, Au +0.66, F -0.19

Least density on the line between neighbours (e/Å³), as a mean, with their mean distance and the ELF there
Sb–F: 0.90 at 1.91 Å, ELF 0.33
Ti–F: 0.79 at 1.88 Å, ELF 0.17
Au–F: 0.58 at 2.11 Å, ELF 0.16
Co–F: 0.45 at 2.00 Å, ELF 0.08
Yb–F: 0.37 at 2.28 Å, ELF 0.08

Range of the smooth density's electrostatic energy at the nuclei, among each element's sites (eV; not core levels: no exchange, correlation or one-centre terms)
Yb 0.00, Ti 0.66, Co 0.00, Sb 0.00, Au 0.00, F 1.43

Moments of 0.1 μB or more, in spheres (radii Co 0.88 Å, Yb 0.99 Å, Au 0.94 Å; the spin outside is missed, so projected moments can be larger)
Yb -0.99; Co +2.65; Au +0.60

Wall time and hardware
r²SCAN+rVV10+U, self-consistent (for the charges), in VASP at 600 eV, 46 atoms of F2-1 (P1), 8 k-points, 255 bands: 1582 s on 60 CPU cores (AMD EPYC)
r²SCAN+rVV10+U, self-consistent (for the charges), in VASP at 600 eV, 46 atoms of F2-1 (P1), 8 k-points, 250 bands: 141 s on 60 CPU cores (AMD EPYC)
r²SCAN+rVV10+U, ELF of converged orbitals (for the charges), in VASP at 600 eV, 46 atoms of F2-1 (P1), 8 k-points, 255 bands: 11 s on 60 CPU cores (AMD EPYC)
r²SCAN+U, self-consistent (for the charges' error bars; the 2 passes that it took to settle the electrons), in VASP at 500 eV, 46 atoms of F2-1 (P1), 2 k-points, 246 bands: 2122 s on 16 CPU cores (AMD EPYC)
HSE06, self-consistent from converged r²SCAN+U orbitals (for the charges' error bars), in VASP at 500 eV, 46 atoms of F2-1 (P1), 2 k-points, 224 bands: 2211 s on 16 CPU cores (AMD EPYC)
Bader basins in critic2, 46 atoms of F2-1 (P1), grid 90×192×200: 6.9 s with 16 CPU threads (AMD EPYC)
Hirshfeld charges in critic2, 46 atoms of F2-1 (P1), grid 90×192×200: 11.3 s with 16 CPU threads (AMD EPYC)
